# Thermodynamic integration for F1-1: BaZn3Au5

Its self-consistent runs, the preliminary ones and those for corrections included. Energies and band edges depend on the cutoff and k-points, and different programs and functionals share no zero
| Program | Functional | Cutoff (eV) | Cell | Å³/atom | k-points | Energy (eV) | Pressure (GPa) | Largest force (eV/Å) |
| --- | --- | --- | --- | --- | --- | --- | --- | --- |
| VASP | r2scan+rvv10 | 600 | Ba2Au10Zn6 | 19.580 | 44 | −607.43212 | 0.222 | 0.0705 |
| VASP | r2scan+rvv10 | 600 | Ba4Au20Zn12 | 22.603 | 14 | −1203.08953 | −2.499 | 2.8003 |
| VASP | r2scan+rvv10 | 600 | Ba4Au20Zn12 | 23.529 | 19 | −1201.63856 | −0.612 | 4.7649 |
| VASP | r2scan+rvv10 | 600 | Ba4Au20Zn12 | 25.005 | 16 | −1198.62357 | −0.624 | 4.7283 |
| VASP | r2scan+rvv10 | 600 | Ba4Au20Zn12 | 19.753 | 14 | −1212.96655 | −0.099 | 1.4029 |
| VASP | r2scan+rvv10 | 600 | Ba4Au20Zn12 | 25.669 | 19 | −1196.05324 | −3.031 | 5.5575 |
| VASP | r2scan+rvv10 | 600 | Ba4Au20Zn12 | 23.964 | 16 | −1199.22137 | 0.197 | 4.5646 |
| VASP | r2scan+rvv10 | 600 | Ba4Au20Zn12 | 22.540 | 14 | −1204.31422 | −2.164 | 3.4883 |
| VASP | r2scan+rvv10 | 600 | Ba4Au20Zn12 | 21.063 | 19 | −1210.03325 | −2.484 | 2.5053 |
| VASP | r2scan+rvv10 | 600 | Ba4Au20Zn12 | 24.850 | 16 | −1197.83028 | −1.328 | 4.6718 |
| VASP | r2scan+rvv10 | 600 | Ba4Au20Zn12 | 21.636 | 14 | −1209.41634 | −3.478 | 1.5726 |
| VASP | r2scan+rvv10 | 600 | Ba4Au20Zn12 | 20.093 | 19 | −1212.46307 | −0.684 | 2.0072 |
| VASP | r2scan+rvv10 | 600 | Ba4Au20Zn12 | 19.775 | 16 | −1210.79856 | 1.791 | 2.0745 |
| VASP | r2scan+rvv10 | 600 | Ba4Au20Zn12 | 25.064 | 14 | −1196.39114 | −1.012 | 4.5365 |
